# The study of a defect in HSE06 for S11: Lu3B8Sb5O24

Its self-consistent runs, the preliminary ones and those for corrections included. Energies and band edges depend on the cutoff and k-points, and different programs and functionals share no zero. A gap that is reported also takes in k-points off these meshes
| Program | Functional | Cutoff (eV) | Cell | Å³/atom | k-points | Energy (eV) | Band edges on its mesh (eV) | Pressure (GPa) | Largest force (eV/Å) |
| --- | --- | --- | --- | --- | --- | --- | --- | --- | --- |
| Our DFT code | r2scan+rvv10 | 500 | Lu3Sb5B8O24 | 11.926 | 14 | −91634.54629 | 7.5419 11.6650 | −0.501 | 0.1521 |
| Our DFT code | r2scan+rvv10 | 500 | Lu3Sb5B8O24 | 11.877 | 14 | −91634.55394 | 7.6139 11.7328 | −0.002 | 0.0058 |
| Our DFT code | r2scan+rvv10 | 500 | Lu3Sb5B8O24 | 11.877 | 42 | −91634.55396 | 7.6107 11.7216 | −0.002 | 0.0058 |
| Our DFT code | r2scan (the frozen core as stored) | 500 | Lu3Sb5B8O24 | 11.877 | 14 | −91660.23991 | 7.6242 11.7837 | 1.092 | 0.0841 |
| Our DFT code | r2scan (the frozen core as stored) | 500 | Lu3Sb5B8O24 | 11.877 | 42 | −91660.23993 | 7.6209 11.7727 | 1.092 | 0.0841 |
| Our DFT code | r2scan (the frozen core as stored) | 500 | Lu3Sb5B8O24 | 11.877 | 42 | −91660.23993 | 7.6209 11.7727 |  |  |
| Our DFT code | hse06 (the frozen core as stored) | 500 | Lu3Sb5B8O24 | 11.877 | 7 | −91533.62215 | 7.0656 12.0483 |  |  |
| Our DFT code | r2scan (the frozen core as stored) | 500 | Lu3Sb5B8O24 | 11.877 | 23 | −91660.23988 | 7.6242 11.7855 | 1.092 | 0.0841 |
| VASP | r2scan | 420 | Lu3Sb5B8O24 | 11.877 | 23 | −543.18105 |  | −0.843 | 0.1047 |
| VASP | r2scan+rvv10 | 420 | Lu3Sb5B8O24 | 11.877 | 23 | −535.54865 |  | −1.916 | 0.1278 |
| Our DFT code | r2scan | 500 | Lu3Sb5B8O24 | 11.877 | 14 | −91660.21473 | 7.6264 11.7847 | 1.146 | 0.0688 |
| Our DFT code | r2scan | 500 | Lu3Sb5B8O24 | 11.877 | 42 | −91660.21475 | 7.6231 11.7736 | 1.146 | 0.0688 |
| Our DFT code | r2scan | 500 | Lu3Sb5B8O24 | 11.877 | 14 | −91660.21473 | 7.6264 11.7847 |  |  |
| VASP | r2scan+rvv10 | 420 | Lu3Sb5B8O24 | 11.877 | 23 | −535.54865 |  | −1.908 | 0.1277 |

Its other runs
| Program | Run | Functional | Cutoff or basis | Atoms | k-mesh | Charge | Energy (eV) | Levels round the gap (eV) |
| --- | --- | --- | --- | --- | --- | --- | --- | --- |
| VASP | supercell | pbesol | 420 eV | 80 | one point |  | −623.24928 | 3.123 3.259 6.937 7.000 |
| VASP | supercell | pbesol | 420 eV | 80 | one point | +2 | −625.45165 | 3.254 3.457 6.082 6.998 |
| VASP | supercell | pbesol | 420 eV | 80 | one point | +2 | −625.60507 | 3.293 3.385 6.117 7.081 |
| VASP | supercell | pbesol | 420 eV | 80 | one point | +2 | −625.58427 | 3.334 3.410 6.062 7.147 |
| VASP | supercell | pbesol | 420 eV | 80 | one point |  | −616.40800 | 3.538 3.611 7.090 7.137 |
| VASP | supercell | pbesol | 420 eV | 80 | one point |  | −616.40717 | 3.550 3.625 7.105 7.129 |
| VASP | supercell | pbesol | 420 eV | 80 | one point |  | −616.40914 | 3.522 3.618 7.093 7.128 |
| VASP | supercell | pbesol | 420 eV | 80 | one point |  | −616.37291 | 3.427 3.593 7.082 7.145 |
| VASP | supercell | pbesol | 420 eV | 80 | one point |  | −616.40820 | 3.533 3.614 7.107 7.143 |
| VASP | supercell | pbesol | 420 eV | 80 | one point | +1 | −620.37422 | 3.376 4.338 7.071 7.192; 3.292 3.391 4.661 7.080 |
| VASP | supercell | pbesol | 420 eV | 80 | one point | +1 | −620.36928 | 3.389 4.321 7.100 7.183; 3.281 3.405 4.644 7.110 |
| VASP | supercell | pbesol | 420 eV | 80 | one point | +1 | −620.37162 | 3.385 4.339 7.084 7.194; 3.296 3.400 4.663 7.094 |
| VASP | supercell | r2scan+rvv10 | 420 eV | 80 | one point |  | −1071.13467 | 2.942 3.063 7.268 7.317 |
| VASP | supercell | r2scan+rvv10 | 420 eV | 80 | one point | +2 | −1061.61616 | 3.104 3.181 6.616 7.371 |
| VASP | supercell | r2scan+rvv10 | 420 eV | 80 | one point |  | −1052.11657 | 3.400 3.462 7.404 7.450 |
| VASP | supercell | r2scan+rvv10 | 420 eV | 80 | one point | +1 | −1056.12242 | 3.200 4.250 7.368 7.510; 3.104 3.224 4.954 7.379 |
| VASP | supercell | pbesol | 420 eV | 80 | one point |  | −623.24707 | 3.131 3.270 6.938 7.002 |
| VASP | supercell | hse06 | 420 eV | 80 | one point | +2 | −727.01413 | 2.532 2.627 6.947 7.685 |
| VASP | supercell | hse06 | 420 eV | 80 | one point |  | −724.60394 | 2.378 2.497 7.575 7.630 |
| VASP | supercell | hse06 | 420 eV | 80 | one point | +1 | −721.33756 | 2.644 3.755 7.675 7.812; 2.534 2.677 5.170 7.687 |
| VASP | supercell | hse06 | 420 eV | 80 | one point |  | −717.40009 | 2.851 2.928 7.702 7.750 |

Further known sources of error: forms, sites, paths or phases that the search missed.
